# More states and competing phases in DFT: EuAs3W3O18

DFT here is VASP in r²SCAN+rVV10.

AsO2, as DFT relaxed it:
Pnma; a 8.440, b 5.246, c 7.249, α 90.0, β 90.0, γ 90.0
As 4c 0.767 0.250 0.696
As 4c 0.572 0.250 0.327
O 4c 0.406 0.250 0.444
O 4c 0.750 0.250 0.444
O 8d 0.084 0.996 0.321
As has 3 or 4 O at 1.63–1.83 Å.

The relaxation of AsO2 on the coarser k-mesh, printed by the script:
step   energy/eV  volume/Å³  force/(eV/Å)  pressure/GPa  cycles
   1  -236.99756    337.353        0.1605        -0.891       8
   2  -237.05058    330.641        0.1611         -0.53      10
   3  -237.07931    322.179        0.0963         0.115      11
   4  -237.08038    318.772        0.0937         0.156      11
   5  -237.08613    320.903        0.0138          0.07      10

VASP's OSZICAR for AsO2, on the final 5×3×3 k-mesh:
       N       E                     dE             d eps       ncg     rms          rms(c)
DAV:   1    -0.237078539872E+03   -0.23708E+03   -0.47655E+00  4016   0.161E+01    0.190E+00
DAV:   2    -0.237095582571E+03   -0.17043E-01   -0.47006E-01  3640   0.381E+00    0.102E+00
DAV:   3    -0.237093062302E+03    0.25203E-02   -0.49541E-02  5064   0.129E+00    0.377E-01
DAV:   4    -0.237092667935E+03    0.39437E-03   -0.29350E-03  5008   0.476E-01    0.127E-01
DAV:   5    -0.237092752317E+03   -0.84382E-04   -0.82869E-04  4472   0.164E-01    0.302E-02
DAV:   6    -0.237092767731E+03   -0.15414E-04   -0.54034E-05  3944   0.637E-02    0.114E-02
DAV:   7    -0.237092770901E+03   -0.31692E-05   -0.12308E-05  2432   0.223E-02
   1 F= -.23709277E+03 E0= -.23709277E+03  d E =-.391881E-32

As2O3, as DFT relaxed it:
Fd-3m (origin choice 1); a 10.919, b 10.919, c 10.919, α 90.0, β 90.0, γ 90.0
As 32e 0.105 0.895 0.105
O 48f 0.677 0.000 0.500
As has 3 O at 1.80 Å.

The relaxation of As2O3 on the coarser k-mesh, printed by the script:
step   energy/eV  volume/Å³  force/(eV/Å)  pressure/GPa  cycles
   1  -208.74249    409.383        0.1335        -1.009       8
   2  -208.80968     401.25        0.1404        -0.938      11
   3  -208.97075    381.268        0.1336        -0.706      13
   4  -209.10892    361.961        0.1315        -0.374      11
   5  -209.20866    343.317        0.1564         0.128      10
   6  -209.25335    325.324         0.165         0.584      10
   7  -209.25692    324.227        0.0404          0.16      11
   8  -209.25746    325.466        0.0095        -0.079      13

VASP's OSZICAR for As2O3, on the final 4×4×4 k-mesh:
       N       E                     dE             d eps       ncg     rms          rms(c)
DAV:   1    -0.209244896942E+03   -0.20924E+03   -0.47183E+00  2208   0.153E+01    0.163E+00
DAV:   2    -0.209262766816E+03   -0.17870E-01   -0.41367E-01  2360   0.382E+00    0.973E-01
DAV:   3    -0.209258732196E+03    0.40346E-02   -0.64585E-02  3104   0.157E+00    0.411E-01
DAV:   4    -0.209257247230E+03    0.14850E-02   -0.47697E-03  2896   0.561E-01    0.198E-01
DAV:   5    -0.209257166611E+03    0.80619E-04   -0.15411E-03  3320   0.254E-01    0.350E-02
DAV:   6    -0.209257166280E+03    0.33076E-06   -0.17477E-04  2456   0.118E-01    0.175E-02
DAV:   7    -0.209257176006E+03   -0.97254E-05   -0.37898E-05  2064   0.279E-02    0.535E-03
DAV:   8    -0.209257175661E+03    0.34511E-06   -0.46642E-06  1304   0.178E-02
   1 F= -.20925718E+03 E0= -.20925718E+03  d E =-.188629E-21

Further known sources of error: an incomplete relaxation; the mesh of k-points or wave vectors.
